# A comparison of methods: TaBi6SbF40 (part 1 of 2)

The nominal charges in TaBi6SbF40 are Ta +5, Bi +5, Sb +5 and F -1.

VASP's OUTCAR for polymorph F1, relaxed in r2SCAN+D3(BJ)
  FREE ENERGIE OF THE ION-ELECTRON SYSTEM (eV)
  ---------------------------------------------------
  free  energy   TOTEN  =      -658.21345926 eV
  energy  without entropy=     -658.21345926  energy(sigma->0) =     -658.21345926
 Edisp (eV)   -2.38579
  in kB      -4.18615    -4.21537    -3.88306     0.05280     0.22085     0.10772
  external pressure =       -4.09 kB  Pullay stress =        0.00 kB
 VOLUME and BASIS-vectors are now :
 -----------------------------------------------------------------------------
  energy-cutoff  :      600.00
  volume of cell :      674.39
      direct lattice vectors                 reciprocal lattice vectors
     8.629170446  0.001294461  0.012603717     0.115851702  0.048236044  0.018524675
    -3.318851258  7.966624150  0.011667356    -0.000045838  0.125477499  0.018495974
    -0.965895922 -1.445642756  9.804910233    -0.000148867 -0.000211317  0.101943893
  length of vectors
     8.629179748  8.630296063  9.957866367     0.126852262  0.126833378  0.101944221

VASP's OUTCAR for polymorph F1, relaxed in r2SCAN+D4
  FREE ENERGIE OF THE ION-ELECTRON SYSTEM (eV)
  ---------------------------------------------------
  free  energy   TOTEN  =      -658.16142166 eV
  energy  without entropy=     -658.16142166  energy(sigma->0) =     -658.16142166
  Edisp (eV):   -2.31912
  in kB      -3.67474    -3.61186    -3.34442     0.04927     0.17779     0.14708
  external pressure =       -3.54 kB  Pullay stress =        0.00 kB
 VOLUME and BASIS-vectors are now :
 -----------------------------------------------------------------------------
  energy-cutoff  :      600.00
  volume of cell :      678.41
      direct lattice vectors                 reciprocal lattice vectors
     8.640576176  0.004714134  0.017939842     0.115668677  0.048099752  0.018352215
    -3.320081699  7.977512872  0.017058933    -0.000106387  0.125268894  0.018323076
    -0.961734741 -1.439155099  9.833450089    -0.000210838 -0.000305066  0.101628440
  length of vectors
     8.640596085  8.640830117  9.984630276     0.126608186  0.126601904  0.101629117

VASP's OUTCAR for polymorph F1, relaxed in r2SCAN+rVV10
  FREE ENERGIE OF THE ION-ELECTRON SYSTEM (eV)
  ---------------------------------------------------
  free  energy   TOTEN  =      -641.64768019 eV
  energy  without entropy=     -641.64768019  energy(sigma->0) =     -641.64768019
  in kB      -4.10142    -4.19028    -3.93376    -0.07132    -0.03734     0.01076
  external pressure =       -4.08 kB  Pullay stress =        0.00 kB
 VOLUME and BASIS-vectors are now :
 -----------------------------------------------------------------------------
  energy-cutoff  :      600.00
  volume of cell :      656.11
      direct lattice vectors                 reciprocal lattice vectors
     8.563291678 -0.012414075 -0.048827528     0.116950392  0.048642585  0.017950285
    -3.283616439  7.912350144 -0.047739145     0.000285745  0.126611424  0.017923300
    -0.919132852 -1.371937722  9.706115843     0.000589735  0.000867434  0.103206280
  length of vectors
     8.563439881  8.566778902  9.845593078     0.127928527  0.127874075  0.103211610

VASP's OUTCAR for polymorph F2, relaxed in r2SCAN+D3(BJ)
  FREE ENERGIE OF THE ION-ELECTRON SYSTEM (eV)
  ---------------------------------------------------
  free  energy   TOTEN  =      -658.13902166 eV
  energy  without entropy=     -658.13902166  energy(sigma->0) =     -658.13902166
 Edisp (eV)   -2.33182
  in kB      -4.61045    -4.20670    -4.53776     0.25240    -0.19585    -0.03251
  external pressure =       -4.45 kB  Pullay stress =        0.00 kB
 VOLUME and BASIS-vectors are now :
 -----------------------------------------------------------------------------
  energy-cutoff  :      600.00
  volume of cell :      688.51
      direct lattice vectors                 reciprocal lattice vectors
     7.622521197  0.012695664 -0.004342596     0.131265682 -0.044948631  0.001102725
     3.231976959  9.437900080 -0.024462281    -0.000196201  0.105933042 -0.034692295
     0.993217096  3.135270779  9.567942886     0.000059076  0.000250437  0.104427477
  length of vectors
     7.622533006  9.975982728 10.117407481     0.138752566  0.111469293  0.104427794

VASP's OUTCAR for polymorph F2, relaxed in r2SCAN+D4
  FREE ENERGIE OF THE ION-ELECTRON SYSTEM (eV)
  ---------------------------------------------------
  free  energy   TOTEN  =      -658.08793048 eV
  energy  without entropy=     -658.08793048  energy(sigma->0) =     -658.08793048
  Edisp (eV):   -2.27088
  in kB      -4.78574    -4.25305    -4.67302     0.32001    -0.24900    -0.03525
  external pressure =       -4.57 kB  Pullay stress =        0.00 kB
 VOLUME and BASIS-vectors are now :
 -----------------------------------------------------------------------------
  energy-cutoff  :      600.00
  volume of cell :      691.99
      direct lattice vectors                 reciprocal lattice vectors
     7.631655983  0.015287473 -0.005188206     0.131123842 -0.044895372  0.001102537
     3.239022638  9.459388184 -0.027518502    -0.000235249  0.105694967 -0.034604060
     0.994415916  3.139686354  9.583127169     0.000070314  0.000279203  0.104251300
  length of vectors
     7.631673058  9.998602390 10.133253167     0.138601126  0.111215658  0.104251698

VASP's OUTCAR for polymorph F2, relaxed in r2SCAN+rVV10
  FREE ENERGIE OF THE ION-ELECTRON SYSTEM (eV)
  ---------------------------------------------------
  free  energy   TOTEN  =      -641.54000878 eV
  energy  without entropy=     -641.54000878  energy(sigma->0) =     -641.54000878
  in kB      -4.04415    -3.99165    -4.50223    -0.09369    -0.21529    -0.05595
  external pressure =       -4.18 kB  Pullay stress =        0.00 kB
 VOLUME and BASIS-vectors are now :
 -----------------------------------------------------------------------------
  energy-cutoff  :      600.00
  volume of cell :      664.68
      direct lattice vectors                 reciprocal lattice vectors
     7.552414576 -0.021097184  0.009683180     0.132278811 -0.045750780  0.001070399
     3.212673687  9.290063638  0.055118253     0.000345512  0.107728693 -0.034769405
     0.980682670  3.057291512  9.482384174    -0.000137088 -0.000579475  0.105659721
  length of vectors
     7.552450250  9.830035231 10.011212690     0.139971295  0.113201158  0.105661399

VASP's OUTCAR for polymorph F3, relaxed in r2SCAN+D3(BJ)
  FREE ENERGIE OF THE ION-ELECTRON SYSTEM (eV)
  ---------------------------------------------------
  free  energy   TOTEN  =      -658.15586174 eV
  energy  without entropy=     -658.15586174  energy(sigma->0) =     -658.15586174
 Edisp (eV)   -2.33143
  in kB      -4.24948    -3.68138    -4.21571     0.06908     0.18968     0.35686
  external pressure =       -4.05 kB  Pullay stress =        0.00 kB
 VOLUME and BASIS-vectors are now :
 -----------------------------------------------------------------------------
  energy-cutoff  :      600.00
  volume of cell :      689.71
      direct lattice vectors                 reciprocal lattice vectors
     7.709157677  0.020350802  0.028585493     0.129886960 -0.045282362 -0.013906348
     3.283592216  9.407879649  0.034861499    -0.000131933  0.106489006 -0.040231769
     2.277885753  3.605411645  9.535652599    -0.000388886 -0.000253569  0.105058364
  length of vectors
     7.709237536  9.964506644 10.445880869     0.138255203  0.113835500  0.105059390

VASP's OUTCAR for polymorph F3, relaxed in r2SCAN+D4
  FREE ENERGIE OF THE ION-ELECTRON SYSTEM (eV)
  ---------------------------------------------------
  free  energy   TOTEN  =      -658.10543072 eV
  energy  without entropy=     -658.10543072  energy(sigma->0) =     -658.10543072
  Edisp (eV):   -2.28052
  in kB      -4.55278    -3.96917    -4.44075     0.08366     0.17042     0.35232
  external pressure =       -4.32 kB  Pullay stress =        0.00 kB
 VOLUME and BASIS-vectors are now :
 -----------------------------------------------------------------------------
  energy-cutoff  :      600.00
  volume of cell :      689.88
      direct lattice vectors                 reciprocal lattice vectors
     7.709732453  0.020603142  0.028779582     0.129879110 -0.045275944 -0.013911233
     3.284141450  9.410233684  0.034802756    -0.000134322  0.106462962 -0.040232867
     2.278407831  3.606196993  9.534999722    -0.000391525 -0.000251933  0.105065611
  length of vectors
     7.709813698  9.966909967 10.445669854     0.138246218  0.113811527  0.105066643

VASP's OUTCAR for polymorph F3, relaxed in r2SCAN+rVV10
  FREE ENERGIE OF THE ION-ELECTRON SYSTEM (eV)
  ---------------------------------------------------
  free  energy   TOTEN  =      -641.55238753 eV
  energy  without entropy=     -641.55238753  energy(sigma->0) =     -641.55238753
  in kB      -4.71922    -4.85390    -4.41241     0.12577    -0.16118    -0.10107
  external pressure =       -4.66 kB  Pullay stress =        0.00 kB
 VOLUME and BASIS-vectors are now :
 -----------------------------------------------------------------------------
  energy-cutoff  :      600.00
  volume of cell :      666.03
      direct lattice vectors                 reciprocal lattice vectors
     7.637651190 -0.039578775 -0.046254835     0.130603754 -0.046347402 -0.014262553
     3.276422337  9.252935926 -0.065660243     0.000309761  0.107673289 -0.040984439
     2.287946780  3.562112501  9.375584812     0.000646508  0.000525414  0.106302621
  length of vectors
     7.637893800  9.816113174 10.287124793     0.139315622  0.115210057  0.106305885

VASP's OUTCAR for polymorph S54, relaxed in r2SCAN+D3(BJ)
  FREE ENERGIE OF THE ION-ELECTRON SYSTEM (eV)
  ---------------------------------------------------
  free  energy   TOTEN  =      -658.07168005 eV
  energy  without entropy=     -658.07168005  energy(sigma->0) =     -658.07168005
 Edisp (eV)   -2.39104
  in kB      -5.08437    -5.43937    -5.46936     0.00000     0.00000     0.41922
  external pressure =       -5.33 kB  Pullay stress =        0.00 kB
 VOLUME and BASIS-vectors are now :
 -----------------------------------------------------------------------------
  energy-cutoff  :      600.00
  volume of cell :      673.41
      direct lattice vectors                 reciprocal lattice vectors
    -5.020610729 -0.000000000 -0.022548736    -0.199031941  0.000000000 -0.032733696
     1.541611387  0.000000000 -9.373518664     0.000478787  0.000000000 -0.106604780
    -0.000000000-14.298883160 -0.000000000     0.000000000 -0.069935532  0.000000000
  length of vectors
     5.020661364  9.499443027 14.298883160     0.201705747  0.106605855  0.069935532

VASP's OUTCAR for polymorph S54, relaxed in r2SCAN+D4
  FREE ENERGIE OF THE ION-ELECTRON SYSTEM (eV)
  ---------------------------------------------------
  free  energy   TOTEN  =      -658.01724033 eV
  energy  without entropy=     -658.01724033  energy(sigma->0) =     -658.01724033
  Edisp (eV):   -2.33221
  in kB      -5.10972    -5.50990    -5.51456     0.00000     0.00000     0.47632
  external pressure =       -5.38 kB  Pullay stress =        0.00 kB
 VOLUME and BASIS-vectors are now :
 -----------------------------------------------------------------------------
  energy-cutoff  :      600.00
  volume of cell :      674.95
      direct lattice vectors                 reciprocal lattice vectors
    -5.025141800 -0.000000000 -0.024420163    -0.198840768  0.000000000 -0.032634648
     1.539529300  0.000000000 -9.380250887     0.000517654  0.000000000 -0.106521997
    -0.000000000-14.307500985 -0.000000000     0.000000000 -0.069893408  0.000000000
  length of vectors
     5.025201136  9.505748638 14.307500985     0.201501046  0.106523255  0.069893408

VASP's OUTCAR for polymorph S54, relaxed in r2SCAN+rVV10
  FREE ENERGIE OF THE ION-ELECTRON SYSTEM (eV)
  ---------------------------------------------------
  free  energy   TOTEN  =      -641.51918433 eV
  energy  without entropy=     -641.51918433  energy(sigma->0) =     -641.51918433
  in kB      -4.14156    -5.05246    -4.97476     0.00000     0.00000    -0.11917
  external pressure =       -4.72 kB  Pullay stress =        0.00 kB
 VOLUME and BASIS-vectors are now :
 -----------------------------------------------------------------------------
  energy-cutoff  :      600.00
  volume of cell :      655.45
      direct lattice vectors                 reciprocal lattice vectors
    -4.959871584  0.000000000  0.065872271    -0.202032693  0.000000000 -0.031215165
     1.441157176 -0.000000000 -9.327545303    -0.001426780  0.000000000 -0.107429788
    -0.000000000-14.196997513  0.000000000     0.000000000 -0.070437429  0.000000000
  length of vectors
     4.960308991  9.438222046 14.196997513     0.204429928  0.107439262  0.070437429

VASP's OUTCAR for polymorph S45, relaxed in r2SCAN+D3(BJ)
  FREE ENERGIE OF THE ION-ELECTRON SYSTEM (eV)
  ---------------------------------------------------
  free  energy   TOTEN  =      -658.13699732 eV
  energy  without entropy=     -658.13699732  energy(sigma->0) =     -658.13699732
 Edisp (eV)   -2.35386
  in kB      -4.49869    -4.55622    -4.73415     0.02404     0.05199     0.06635
  external pressure =       -4.60 kB  Pullay stress =        0.00 kB
 VOLUME and BASIS-vectors are now :
 -----------------------------------------------------------------------------
  energy-cutoff  :      600.00
  volume of cell :      682.19
      direct lattice vectors                 reciprocal lattice vectors
     7.481439164  0.016471779 -0.008060173     0.133662232 -0.011686161 -0.025636434
     0.650871131  7.460220544 -0.007194866    -0.000322815  0.134047676 -0.025696488
     2.549201219  2.348725114 12.220277962     0.000087970  0.000071215  0.081799161
  length of vectors
     7.481461638  7.488562984 12.702367102     0.136599361  0.136488802  0.081799239

VASP's OUTCAR for polymorph S45, relaxed in r2SCAN+D4
  FREE ENERGIE OF THE ION-ELECTRON SYSTEM (eV)
  ---------------------------------------------------
  free  energy   TOTEN  =      -658.08423496 eV
  energy  without entropy=     -658.08423496  energy(sigma->0) =     -658.08423496
  Edisp (eV):   -2.29488
  in kB      -4.75496    -4.72925    -4.82359    -0.18200     0.12202     0.15393
  external pressure =       -4.77 kB  Pullay stress =        0.00 kB
 VOLUME and BASIS-vectors are now :
 -----------------------------------------------------------------------------
  energy-cutoff  :      600.00
  volume of cell :      684.23
      direct lattice vectors                 reciprocal lattice vectors
     7.489375944  0.020426763 -0.007179287     0.133529943 -0.011744967 -0.025624493
     0.655487924  7.467027650 -0.006740682    -0.000389907  0.133933146 -0.025676100
     2.554600240  2.352742062 12.233715098     0.000078146  0.000066904  0.081712133
  length of vectors
     7.489407242  7.495746246 12.717120850     0.136472725  0.136372658  0.081712198

VASP's OUTCAR for polymorph S45, relaxed in r2SCAN+rVV10
  FREE ENERGIE OF THE ION-ELECTRON SYSTEM (eV)
  ---------------------------------------------------
  free  energy   TOTEN  =      -641.55845614 eV
  energy  without entropy=     -641.55845614  energy(sigma->0) =     -641.55845614
  in kB      -4.01932    -4.18957    -4.26887     0.27018     0.01839     0.07953
  external pressure =       -4.16 kB  Pullay stress =        0.00 kB
 VOLUME and BASIS-vectors are now :
 -----------------------------------------------------------------------------
  energy-cutoff  :      600.00
  volume of cell :      659.58
      direct lattice vectors                 reciprocal lattice vectors
     7.393479340 -0.037806691  0.016126067     0.135248386 -0.012148171 -0.025761503
     0.664657678  7.369245575  0.014402365     0.000750172  0.135681941 -0.025839678
     2.512531176  2.292345134 12.109851769    -0.000180996 -0.000145191  0.082642431
  length of vectors
     7.393593588  7.399172765 12.578400892     0.138214902  0.138122557  0.082642756

VASP's OUTCAR for polymorph S59, relaxed in r2SCAN+D3(BJ)
  FREE ENERGIE OF THE ION-ELECTRON SYSTEM (eV)
  ---------------------------------------------------
  free  energy   TOTEN  =      -658.06489871 eV
  energy  without entropy=     -658.06489871  energy(sigma->0) =     -658.06489871
 Edisp (eV)   -2.38545
  in kB      -4.61182    -4.47842    -4.68632     0.03626    -0.01270    -0.00247
  external pressure =       -4.59 kB  Pullay stress =        0.00 kB
 VOLUME and BASIS-vectors are now :
 -----------------------------------------------------------------------------
  energy-cutoff  :      600.00
  volume of cell :      675.05
      direct lattice vectors                 reciprocal lattice vectors
     5.021906932 -0.029948503  0.000362274     0.198935414 -0.032432234 -0.017751075
     1.528676652  9.376420390  0.000544214     0.000636663  0.106547722 -0.017436942
     1.658496460  2.333995954 14.322342245    -0.000005056 -0.000003228  0.069822094
  length of vectors
     5.021996245  9.500216415 14.605739797     0.202341912  0.107966983  0.069822094

VASP's OUTCAR for polymorph S59, relaxed in r2SCAN+D4
  FREE ENERGIE OF THE ION-ELECTRON SYSTEM (eV)
  ---------------------------------------------------
  free  energy   TOTEN  =      -658.00981025 eV
  energy  without entropy=     -658.00981025  energy(sigma->0) =     -658.00981025
  Edisp (eV):   -2.33933
  in kB      -4.81783    -5.37527    -5.00009    -0.51838     0.07657    -0.02733
  external pressure =       -5.06 kB  Pullay stress =        0.00 kB
 VOLUME and BASIS-vectors are now :
 -----------------------------------------------------------------------------
  energy-cutoff  :      600.00
  volume of cell :      672.95
      direct lattice vectors                 reciprocal lattice vectors
     5.014453430 -0.023312675  0.000900559     0.199274707 -0.032698492 -0.017799084
     1.538793876  9.377406123  0.000879928     0.000498540  0.106559128 -0.017465456
     1.660672597  2.336180958 14.300761706    -0.000012580 -0.000004497  0.069928541
  length of vectors
     5.014507702  9.502822368 14.585176047     0.202722489  0.107982121  0.069928542

VASP's OUTCAR for polymorph S59, relaxed in r2SCAN+rVV10
  FREE ENERGIE OF THE ION-ELECTRON SYSTEM (eV)
  ---------------------------------------------------
  free  energy   TOTEN  =      -641.50878881 eV
  energy  without entropy=     -641.50878881  energy(sigma->0) =     -641.50878881
  in kB      -4.09688    -4.33650    -5.05784    -0.00378    -0.03259     0.02400
  external pressure =       -4.50 kB  Pullay stress =        0.00 kB
 VOLUME and BASIS-vectors are now :
 -----------------------------------------------------------------------------
  energy-cutoff  :      600.00
  volume of cell :      654.27
      direct lattice vectors                 reciprocal lattice vectors
     4.951068507  0.069609582  0.001257850     0.202418023 -0.031074058 -0.017843593
     1.431790415  9.325690995  0.001856339    -0.001506449  0.107465444 -0.017564003
     1.611695872  2.343689604 14.201643323    -0.000017731 -0.000011295  0.070418263
  length of vectors
     4.951557981  9.434963686 14.483684532     0.205565189  0.108901723  0.070418266

VASP's OUTCAR for polymorph S62, relaxed in r2SCAN+D3(BJ)
  FREE ENERGIE OF THE ION-ELECTRON SYSTEM (eV)
  ---------------------------------------------------
  free  energy   TOTEN  =      -658.05335340 eV
  energy  without entropy=     -658.05335340  energy(sigma->0) =     -658.05335340
 Edisp (eV)   -2.40085
  in kB      -4.18550    -4.30450    -4.53431     0.00000     0.00000     0.38090
  external pressure =       -4.34 kB  Pullay stress =        0.00 kB
 VOLUME and BASIS-vectors are now :
 -----------------------------------------------------------------------------
  energy-cutoff  :      600.00
  volume of cell :      670.68
      direct lattice vectors                 reciprocal lattice vectors
    -5.003225517  0.000000000 -0.021119925    -0.199732838 -0.000000000 -0.032744733
     1.536909373 -0.000000000 -9.374676356     0.000449972  0.000000000 -0.106596580
     0.000000000-14.289150579  0.000000000    -0.000000000 -0.069983166  0.000000000
  length of vectors
     5.003270093  9.499823536 14.289150579     0.202399171  0.106597529  0.069983166

VASP's OUTCAR for polymorph S62, relaxed in r2SCAN+D4
  FREE ENERGIE OF THE ION-ELECTRON SYSTEM (eV)
  ---------------------------------------------------
  free  energy   TOTEN  =      -658.00121916 eV
  energy  without entropy=     -658.00121916  energy(sigma->0) =     -658.00121916
  Edisp (eV):   -2.32579
  in kB      -4.37329    -4.71895    -4.30888     0.00000     0.00000     0.01903
  external pressure =       -4.47 kB  Pullay stress =        0.00 kB
 VOLUME and BASIS-vectors are now :
 -----------------------------------------------------------------------------
  energy-cutoff  :      600.00
  volume of cell :      677.17
      direct lattice vectors                 reciprocal lattice vectors
    -5.023638455  0.000000000 -0.033155338    -0.198846395 -0.000000000 -0.032200005
     1.520711390 -0.000000000 -9.390929520     0.000702041  0.000000000 -0.106372047
     0.000000000-14.338542939  0.000000000    -0.000000000 -0.069742093  0.000000000
  length of vectors
     5.023747864  9.513260240 14.338542939     0.201436663  0.106374364  0.069742093

VASP's OUTCAR for polymorph S62, relaxed in r2SCAN+rVV10
  FREE ENERGIE OF THE ION-ELECTRON SYSTEM (eV)
  ---------------------------------------------------
  free  energy   TOTEN  =      -641.49554692 eV
  energy  without entropy=     -641.49554692  energy(sigma->0) =     -641.49554692
  in kB      -4.62936    -5.32709    -4.29486     0.00000     0.00000     0.16035
  external pressure =       -4.75 kB  Pullay stress =        0.00 kB
 VOLUME and BASIS-vectors are now :
 -----------------------------------------------------------------------------
  energy-cutoff  :      600.00
  volume of cell :      653.31
      direct lattice vectors                 reciprocal lattice vectors
    -4.947191663 -0.000000000  0.068416634    -0.202564617  0.000000000 -0.031074095
     1.430318447  0.000000000 -9.323904913    -0.001486372  0.000000000 -0.107479215
    -0.000000000-14.193437303  0.000000000     0.000000000 -0.070455097  0.000000000
  length of vectors
     4.947664721  9.432974806 14.193437303     0.204934193  0.107489493  0.070455097

VASP's OUTCAR for polymorph S67, relaxed in r2SCAN+D3(BJ)
  FREE ENERGIE OF THE ION-ELECTRON SYSTEM (eV)
  ---------------------------------------------------
  free  energy   TOTEN  =      -658.04734831 eV
  energy  without entropy=     -658.04734831  energy(sigma->0) =     -658.04734831
 Edisp (eV)   -2.39038
  in kB      -4.86636    -4.70122    -4.73031     0.00000     0.00000    -0.11348
  external pressure =       -4.77 kB  Pullay stress =        0.00 kB
 VOLUME and BASIS-vectors are now :
 -----------------------------------------------------------------------------
  energy-cutoff  :      600.00
  volume of cell :      673.64
      direct lattice vectors                 reciprocal lattice vectors
    -5.010063073  0.000000000 -0.032769012    -0.199384689 -0.000000000 -0.032656785
     1.535620170 -0.000000000 -9.375667142     0.000696872  0.000000000 -0.106544937
     0.000000000-14.325704772  0.000000000    -0.000000000 -0.069804594  0.000000000
  length of vectors
     5.010170237  9.500592806 14.325704772     0.202041382  0.106547216  0.069804594

VASP's OUTCAR for polymorph S67, relaxed in r2SCAN+D4
  FREE ENERGIE OF THE ION-ELECTRON SYSTEM (eV)
  ---------------------------------------------------
  free  energy   TOTEN  =      -657.99201157 eV
  energy  without entropy=     -657.99201157  energy(sigma->0) =     -657.99201157
  Edisp (eV):   -2.33600
  in kB      -4.15386    -5.06375    -4.84251     0.00000     0.00000     0.49484
  external pressure =       -4.69 kB  Pullay stress =        0.00 kB
 VOLUME and BASIS-vectors are now :
 -----------------------------------------------------------------------------
  energy-cutoff  :      600.00
  volume of cell :      673.98
      direct lattice vectors                 reciprocal lattice vectors
    -5.008298451  0.000000000 -0.029338601    -0.199476550 -0.000000000 -0.032786250
     1.541525471 -0.000000000 -9.378876382     0.000623994  0.000000000 -0.106520020
     0.000000000-14.334671533  0.000000000    -0.000000000 -0.069760929  0.000000000
  length of vectors
     5.008384383  9.504715828 14.334671533     0.202152992  0.106521847  0.069760929

VASP's OUTCAR for polymorph S67, relaxed in r2SCAN+rVV10
  FREE ENERGIE OF THE ION-ELECTRON SYSTEM (eV)
  ---------------------------------------------------
  free  energy   TOTEN  =      -641.48674066 eV
  energy  without entropy=     -641.48674066  energy(sigma->0) =     -641.48674066
  in kB      -4.58760    -4.87464    -4.35509     0.15313    -0.02888    -0.01938
  external pressure =       -4.61 kB  Pullay stress =        0.00 kB
 VOLUME and BASIS-vectors are now :
 -----------------------------------------------------------------------------
  energy-cutoff  :      600.00
  volume of cell :      652.95
      direct lattice vectors                 reciprocal lattice vectors
     4.937332465 -0.072813074  0.000259880     0.202999468  0.031256252 -0.000001066
    -1.436928839  9.332398339  0.000310121     0.001583839  0.107397459 -0.000002425
     0.000025297  0.000320303 14.202961028    -0.000003749 -0.000002917  0.070407854
  length of vectors
     4.937869346  9.442373820 14.202961032     0.205391668  0.107409137  0.070407854

VASP's OUTCAR for polymorph S100, relaxed in r2SCAN+D3(BJ)
  FREE ENERGIE OF THE ION-ELECTRON SYSTEM (eV)
  ---------------------------------------------------
  free  energy   TOTEN  =      -657.67094214 eV
  energy  without entropy=     -657.67094214  energy(sigma->0) =     -657.67094214
 Edisp (eV)   -2.09757
  in kB      -3.26704    -3.06449    -3.45514    -0.14194     0.03915    -0.09401
  external pressure =       -3.26 kB  Pullay stress =        0.00 kB
 VOLUME and BASIS-vectors are now :
 -----------------------------------------------------------------------------
  energy-cutoff  :      600.00
  volume of cell :      758.60
      direct lattice vectors                 reciprocal lattice vectors
     8.614007292 -0.011769278  0.004639045     0.116124925  0.039753776  0.035981682
    -2.939690816  8.594502634 -0.008130648     0.000138830  0.116436515  0.037613128
    -2.043921359 -3.309659247 10.253041096    -0.000052431  0.000074347  0.097545586
  length of vectors
     8.614016581  9.083354211 10.966143833     0.127906381  0.122361059  0.097545628

VASP's OUTCAR for polymorph S100, relaxed in r2SCAN+D4
  FREE ENERGIE OF THE ION-ELECTRON SYSTEM (eV)
  ---------------------------------------------------
  free  energy   TOTEN  =      -657.64120145 eV
  energy  without entropy=     -657.64120145  energy(sigma->0) =     -657.64120145
  Edisp (eV):   -2.07540
  in kB      -2.68565    -2.57282    -2.73029    -0.04996    -0.00800    -0.05325
  external pressure =       -2.66 kB  Pullay stress =        0.00 kB
 VOLUME and BASIS-vectors are now :
 -----------------------------------------------------------------------------
  energy-cutoff  :      600.00
  volume of cell :      755.77
      direct lattice vectors                 reciprocal lattice vectors
     8.605011893 -0.009307564  0.007615579     0.116222531  0.039785746  0.035985489
    -2.934180940  8.580247620 -0.009826623     0.000092809  0.116621627  0.037665129
    -2.039189253 -3.305899098 10.240999993    -0.000086338  0.000082317  0.097656095
  length of vectors
     8.605020296  9.068084890 10.952869146     0.128006006  0.122553150  0.097656168

VASP's OUTCAR for polymorph S100, relaxed in r2SCAN+rVV10
  FREE ENERGIE OF THE ION-ELECTRON SYSTEM (eV)
  ---------------------------------------------------
  free  energy   TOTEN  =      -640.89690130 eV
  energy  without entropy=     -640.89690130  energy(sigma->0) =     -640.89690130
  in kB      -3.14036    -3.38065    -3.24700    -0.11967    -0.03458    -0.03859
  external pressure =       -3.26 kB  Pullay stress =        0.00 kB
 VOLUME and BASIS-vectors are now :
 -----------------------------------------------------------------------------
  energy-cutoff  :      600.00
  volume of cell :      734.85
      direct lattice vectors                 reciprocal lattice vectors
     8.535732371  0.005248036 -0.034815888     0.117277188  0.039956083  0.036086416
    -2.906501831  8.501247786  0.032970788     0.000083918  0.117509991  0.038286977
    -1.991980238 -3.297406545 10.124732002     0.000403007 -0.000245270  0.098767457
  length of vectors
     8.535804989  8.984433977 10.832870040     0.129045174  0.123590039  0.098768583

VASP's OUTCAR for polymorph S104, relaxed in r2SCAN+D3(BJ)
  FREE ENERGIE OF THE ION-ELECTRON SYSTEM (eV)
  ---------------------------------------------------
  free  energy   TOTEN  =      -657.65992889 eV
  energy  without entropy=     -657.65992889  energy(sigma->0) =     -657.65992889
 Edisp (eV)   -2.09928
  in kB      -3.92094    -4.02363    -3.63450    -0.04696     0.10177     0.16972
  external pressure =       -3.86 kB  Pullay stress =        0.00 kB
 VOLUME and BASIS-vectors are now :
 -----------------------------------------------------------------------------
  energy-cutoff  :      600.00
  volume of cell :      757.95
      direct lattice vectors                 reciprocal lattice vectors
     7.566423256 -0.001741821  0.014837504     0.132236049 -0.002772611 -0.037657794
     0.186572135  9.074874955 -0.012999580     0.000098062  0.110139227 -0.037077433
     3.221592610  3.713410404 11.039277522    -0.000177618  0.000133424  0.090592591
  length of vectors
     7.566438004  9.076801947 12.084441401     0.137521524  0.116212714  0.090592864

VASP's OUTCAR for polymorph S104, relaxed in r2SCAN+D4
  FREE ENERGIE OF THE ION-ELECTRON SYSTEM (eV)
  ---------------------------------------------------
  free  energy   TOTEN  =      -657.63051324 eV
  energy  without entropy=     -657.63051324  energy(sigma->0) =     -657.63051324
  Edisp (eV):   -2.06595
  in kB      -3.92234    -4.02815    -3.59401    -0.06301     0.07242     0.21110
  external pressure =       -3.85 kB  Pullay stress =        0.00 kB
 VOLUME and BASIS-vectors are now :
 -----------------------------------------------------------------------------
  energy-cutoff  :      600.00
  volume of cell :      759.40
      direct lattice vectors                 reciprocal lattice vectors
     7.570261995 -0.002561056  0.016607203     0.132177506 -0.002768200 -0.037660535
     0.185684853  9.080640763 -0.015763767     0.000118435  0.110057708 -0.037015269
     3.225390005  3.712033481 11.047330000    -0.000198530  0.000161206  0.090523406
  length of vectors
     7.570280644  9.082552726 12.092387415     0.137465893  0.116115646  0.090523767

VASP's OUTCAR for polymorph S104, relaxed in r2SCAN+rVV10
  FREE ENERGIE OF THE ION-ELECTRON SYSTEM (eV)
  ---------------------------------------------------
  free  energy   TOTEN  =      -640.88701444 eV
  energy  without entropy=     -640.88701444  energy(sigma->0) =     -640.88701444
  in kB      -4.27571    -4.24891    -4.21814     0.11632    -0.02158    -0.05379
  external pressure =       -4.25 kB  Pullay stress =        0.00 kB
 VOLUME and BASIS-vectors are now :
 -----------------------------------------------------------------------------
  energy-cutoff  :      600.00
  volume of cell :      737.49
      direct lattice vectors                 reciprocal lattice vectors
     7.500514673  0.009143645 -0.047721702     0.133081399 -0.002505748 -0.038639184
     0.176202033  9.000221942  0.023212745    -0.000373053  0.111211940 -0.037324879
     3.238056471  3.673908210 10.914288283     0.000582679 -0.000247484  0.091533452
  length of vectors
     7.500672059  9.001976505 11.962620949     0.138599870  0.117308915  0.091535641
